# More states and competing phases in DFT: Mg3TeI10

DFT here is VASP in r²SCAN+rVV10.

TeI, as DFT relaxed it:
C2/m; a 15.904, b 4.202, c 12.165, α 90.0, β 129.3, γ 90.0
Te 4i 0.915 0.000 0.155
Te 4i 0.802 0.500 0.184
I 4i 0.660 0.000 0.189
I 4i 0.103 0.000 0.438
Te has 1 or 2 I at 2.79–3.12 Å.

The relaxation of TeI on the coarser k-mesh, printed by the script:
step   energy/eV  volume/Å³  force/(eV/Å)  pressure/GPa  cycles
   1  -198.98531    329.371        0.2223        -0.378      13
   2  -198.99865    322.819        0.2453        -0.214      10
   3  -199.03846    315.958        0.0887        -0.009       9
   4  -199.04238    314.464        0.0258        -0.022      10
   5  -199.04274     314.67        0.0129         0.001       9

VASP's OSZICAR for TeI, on the final 6×3×3 k-mesh:
       N       E                     dE             d eps       ncg     rms          rms(c)
DAV:   1    -0.199298536607E+03   -0.19930E+03   -0.17066E+00  2128   0.745E+00    0.350E+00
DAV:   2    -0.199077679235E+03    0.22086E+00   -0.41991E-01  2008   0.387E+00    0.257E+00
DAV:   3    -0.199075045070E+03    0.26342E-02   -0.13694E-01  2280   0.160E+00    0.175E+00
DAV:   4    -0.199077566582E+03   -0.25215E-02   -0.22999E-02  2256   0.653E-01    0.651E-01
DAV:   5    -0.199076924101E+03    0.64248E-03   -0.36532E-03  2288   0.350E-01    0.251E-01
DAV:   6    -0.199076879855E+03    0.44246E-04   -0.86780E-04  2280   0.143E-01    0.186E-01
DAV:   7    -0.199076884282E+03   -0.44273E-05   -0.93518E-05  2400   0.406E-02    0.135E-01
DAV:   8    -0.199076862112E+03    0.22170E-04   -0.24232E-05  2232   0.293E-02    0.535E-02
DAV:   9    -0.199076863154E+03   -0.10427E-05   -0.46129E-05  2288   0.298E-02    0.159E-02
DAV:  10    -0.199076864878E+03   -0.17232E-05   -0.12750E-05  1952   0.130E-02
   1 F= -.19907686E+03 E0= -.19907686E+03  d E =-.336006E-17

Te2I, as DFT relaxed it:
C2/m; a 14.077, b 4.156, c 8.419, α 90.0, β 113.0, γ 90.0
Te 4i 0.882 0.000 0.686
Te 4i 0.890 0.500 0.446
I 4i 0.656 0.000 0.075
Te has 2 or 4 I at 3.09–4.33 Å.

The relaxation of Te2I on the coarser k-mesh, printed by the script:
step   energy/eV  volume/Å³  force/(eV/Å)  pressure/GPa  cycles
   1   -149.9964    242.219        0.1007        -0.642      11
   2  -150.01434    237.387        0.1123        -0.485      11
   3  -150.04658    227.164        0.0486         -0.02      11
   4  -150.04433    224.854        0.0295         0.096       9
   5    -150.049    227.706        0.0088        -0.036      11
   6  -150.04917    226.754        0.0031         0.006      10

VASP's OSZICAR for Te2I, on the final 6×4×3 k-mesh:
       N       E                     dE             d eps       ncg     rms          rms(c)
DAV:   1    -0.150228427174E+03   -0.15023E+03   -0.15352E+00  2600   0.666E+00    0.316E+00
DAV:   2    -0.150078287405E+03    0.15014E+00   -0.35438E-01  2512   0.348E+00    0.229E+00
DAV:   3    -0.150072064571E+03    0.62228E-02   -0.10723E-01  2760   0.160E+00    0.151E+00
DAV:   4    -0.150074916361E+03   -0.28518E-02   -0.23322E-02  2512   0.699E-01    0.617E-01
DAV:   5    -0.150074708425E+03    0.20794E-03   -0.53144E-03  2720   0.393E-01    0.307E-01
DAV:   6    -0.150074401936E+03    0.30649E-03   -0.10334E-03  2560   0.194E-01    0.164E-01
DAV:   7    -0.150074438445E+03   -0.36508E-04   -0.45562E-04  2904   0.922E-02    0.106E-01
DAV:   8    -0.150074429909E+03    0.85354E-05   -0.27252E-05  2712   0.260E-02    0.331E-02
DAV:   9    -0.150074431392E+03   -0.14824E-05   -0.42811E-06  2144   0.965E-03
   1 F= -.15007443E+03 E0= -.15007443E+03  d E =-.282147E-14

MgTeI6, as DFT relaxed it:
C2/c; a 7.270, b 12.601, c 14.006, α 90.0, β 100.4, γ 90.0
Mg 4e 0.000 0.414 0.250
Te 4e 0.500 0.419 0.750
I 8f 0.368 0.418 0.373
I 8f 0.890 0.251 0.376
I 8f 0.876 0.425 0.874
Mg has 6 I at 2.91–2.92 Å; Te has 6 I at 2.95–2.97 Å.

The relaxation of MgTeI6 on the coarser k-mesh, printed by the script:
step   energy/eV  volume/Å³  force/(eV/Å)  pressure/GPa  cycles
   1  -359.20019    671.454        0.0406        -0.521      15
   2  -359.24682    658.086        0.0396        -0.402      11
   3  -359.28624    644.138        0.0266        -0.245      10
   4  -359.29877    628.245        0.0075         0.029      11
   5  -359.29953    630.915        0.0031        -0.005      10

VASP's OSZICAR for MgTeI6, on the final 4×4×2 k-mesh:
       N       E                     dE             d eps       ncg     rms          rms(c)
DAV:   1    -0.359483635505E+03   -0.35948E+03   -0.32168E+00  2080   0.729E+00    0.408E+00
DAV:   2    -0.359299534875E+03    0.18410E+00   -0.42347E-01  2208   0.237E+00    0.659E+00
DAV:   3    -0.359308607089E+03   -0.90722E-02   -0.54646E-02  2528   0.652E-01    0.548E+00
DAV:   4    -0.359300587406E+03    0.80197E-02   -0.10953E-02  2400   0.361E-01    0.275E+00
DAV:   5    -0.359299518252E+03    0.10692E-02   -0.64427E-03  2336   0.238E-01    0.101E+00
DAV:   6    -0.359299486401E+03    0.31851E-04   -0.61996E-04  2376   0.670E-02    0.825E-01
DAV:   7    -0.359299412808E+03    0.73593E-04   -0.42912E-05  2360   0.228E-02    0.753E-01
DAV:   8    -0.359299198229E+03    0.21458E-03   -0.90837E-04  2568   0.104E-01    0.360E-01
DAV:   9    -0.359299220270E+03   -0.22041E-04   -0.17151E-04  2224   0.411E-02    0.238E-01
DAV:  10    -0.359299234715E+03   -0.14445E-04   -0.19730E-05  2144   0.149E-02    0.167E-01
DAV:  11    -0.359299239701E+03   -0.49866E-05   -0.84129E-06  1680   0.970E-03    0.788E-02
DAV:  12    -0.359299236358E+03    0.33436E-05   -0.18416E-06  1272   0.522E-03
   1 F= -.35929924E+03 E0= -.35929924E+03  d E =-.512752E-21
